# A search for the first reaction for S1: Al5N3P2O12

Its self-consistent runs, the preliminary ones and those for corrections included. Energies and band edges depend on the cutoff and k-points, and different programs and functionals share no zero
| Program | Functional | Cutoff (eV) | Cell | Å³/atom | k-points | Energy (eV) | Pressure (GPa) | Largest force (eV/Å) |
| --- | --- | --- | --- | --- | --- | --- | --- | --- |
| VASP | r2scan+rvv10 (spin) | 500 | N4 | 22.291 | 15 | −36.05273 |  | 0.8849 |
| VASP | r2scan+rvv10 | 600 | N4 | 20.298 | 9 | −36.10098 | 0.019 | 0.0264 |
| VASP | r2scan+rvv10 | 600 | N4 | 20.013 | 9 | −36.10137 | 0.050 | 0.0315 |
| VASP | r2scan+rvv10 | 600 | N4 | 20.013 | 39 | −36.10162 | −0.013 | 0.0309 |
| VASP | r2scan+rvv10 (spin) | 500 | Al4O6 | 8.514 | 13 | −95.09788 |  | 0.0294 |
| VASP | r2scan+rvv10 | 600 | Al4O6 | 8.441 | 10 | −95.10422 | 0.030 | 0.0027 |
| VASP | r2scan+rvv10 | 600 | Al4O6 | 8.441 | 32 | −95.10554 | 0.064 | 0.0028 |
| VASP | r2scan+rvv10 (spin) | 500 | P6N10 | 12.344 | 12 | −150.25717 |  | 0.0940 |
| VASP | r2scan+rvv10 | 600 | P6N10 | 12.199 | 10 | −150.32296 | −0.011 | 0.0269 |
| VASP | r2scan+rvv10 | 600 | P6N10 | 12.199 | 39 | −150.32300 | −0.020 | 0.0254 |
| VASP | r2scan+rvv10 (spin) | 500 | Al6P6O24 | 13.251 | 6 | −335.39724 |  | 0.1017 |
| VASP | r2scan+rvv10 | 600 | Al6P6O24 | 12.320 | 6 | −335.66631 | −0.069 | 0.0265 |
| VASP | r2scan+rvv10 | 600 | Al6P6O24 | 12.320 | 18 | −335.66631 | −0.081 | 0.0267 |
| VASP | r2scan+rvv10 (spin) | 500 | Al3P3O12 | 13.005 | 7 | −167.78869 |  | 0.0432 |
| VASP | r2scan+rvv10 | 600 | Al3P3O12 | 12.498 | 7 | −167.84799 | 0.056 | 0.0208 |
| VASP | r2scan+rvv10 | 600 | Al3P3O12 | 12.498 | 17 | −167.84807 | 0.032 | 0.0203 |
| VASP | r2scan+rvv10 | 600 | O1H2 | 650.000 | 1 | −15.06426 | −0.002 | 0.0012 |
| VASP | r2scan+rvv10 (spin) | 500 | H24O12 | 7.553 | 6 | −189.25167 |  | 0.1471 |
| VASP | r2scan+rvv10 | 600 | H24O12 | 7.623 | 6 | −189.36404 | 0.038 | 0.0119 |
| VASP | r2scan+rvv10 | 600 | H24O12 | 7.623 | 16 | −189.36406 | −0.232 | 0.0119 |
| VASP | r2scan+rvv10 (spin) | 500 | H24O12 | 7.799 | 6 | −189.14530 |  | 0.1302 |
| VASP | r2scan+rvv10 | 600 | H24O12 | 7.701 | 6 | −189.29033 | 0.054 | 0.0072 |
| VASP | r2scan+rvv10 | 600 | H24O12 | 7.701 | 18 | −189.29000 | −0.189 | 0.0077 |
| VASP | r2scan+rvv10 (spin) | 500 | H8O4 | 6.227 | 12 | −63.04217 |  | 0.1829 |
| VASP | r2scan+rvv10 | 600 | H8O4 | 6.065 | 12 | −63.09342 | 0.128 | 0.0228 |
| VASP | r2scan+rvv10 | 600 | H8O4 | 6.065 | 40 | −63.09322 | −0.156 | 0.0229 |
| VASP | r2scan+rvv10 (spin) | 500 | Al8H6P6O30 | 9.641 | 6 | −432.00252 |  | 0.3405 |
| VASP | r2scan+rvv10 | 600 | Al8H6P6O30 | 9.424 | 4 | −432.22049 | −0.035 | 0.0227 |
| VASP | r2scan+rvv10 | 600 | Al8H6P6O30 | 9.424 | 20 | −432.22037 | −0.073 | 0.0227 |
| VASP | r2scan+rvv10 (spin) | 500 | Al4H24P6N6O24 | 8.977 | 4 | −462.91021 |  | 0.2205 |
| VASP | r2scan+rvv10 | 600 | Al4H24P6N6O24 | 8.618 | 4 | −463.34267 | 0.043 | 0.0135 |
| VASP | r2scan+rvv10 | 600 | Al4H24P6N6O24 | 8.618 | 16 | −463.34468 | −0.073 | 0.0135 |
